# A search under pressure: BaZn3Au5

DFT here is VASP in r²SCAN+rVV10.

S2 at 5 GPa, as DFT relaxed it:
C2/c; a 11.148, b 11.198, c 5.380, α 90.0, β 92.6, γ 90.0
Ba 4d 0.250 0.250 0.500
Zn 8f 0.113 0.996 0.248
Zn 4e 0.500 0.125 0.250
Au 4e 0.500 0.104 0.750
Au 8f 0.302 0.947 0.520
Au 8f 0.463 0.320 0.997
Ba has 20 neighbours at 3.30–3.76 Å; Zn has 9 or 11 neighbours at 2.52–3.47 Å; Au has 10 or 11 neighbours at 2.56–3.76 Å.

VASP's OSZICAR for S2 at 5 GPa, and the stress from its OUTCAR, to which the script adds a correction for the finite basis (the Pulay stress):
       N       E                     dE             d eps       ncg     rms          rms(c)
DAV:   1    -0.608743069052E+03   -0.60874E+03   -0.16612E+01 17160   0.975E+01    0.170E+01
DAV:   2    -0.607124603599E+03    0.16185E+01   -0.72890E+00 14528   0.115E+02    0.100E+01
DAV:   3    -0.607181061585E+03   -0.56458E-01   -0.25435E+00 18176   0.281E+01    0.430E+00
DAV:   4    -0.607203679469E+03   -0.22618E-01   -0.47729E-01 18704   0.159E+01    0.178E+00
DAV:   5    -0.607209191554E+03   -0.55121E-02   -0.17035E-01 18336   0.100E+01    0.480E-01
DAV:   6    -0.607212294706E+03   -0.31032E-02   -0.52640E-02 17440   0.471E+00    0.326E-01
DAV:   7    -0.607213972762E+03   -0.16781E-02   -0.21855E-02 16400   0.240E+00    0.229E-01
DAV:   8    -0.607214117307E+03   -0.14454E-03   -0.65877E-03 18088   0.158E+00    0.102E-01
DAV:   9    -0.607214263377E+03   -0.14607E-03   -0.25176E-03 17352   0.624E-01    0.904E-02
DAV:  10    -0.607214256787E+03    0.65895E-05   -0.32088E-04 13840   0.258E-01    0.470E-02
DAV:  11    -0.607214238404E+03    0.18383E-04   -0.66569E-05 10448   0.833E-02    0.106E-02
DAV:  12    -0.607214241084E+03   -0.26799E-05   -0.67305E-06  7632   0.388E-02
   1 F= -.60721424E+03 E0= -.60720029E+03  d E =-.279116E-01
  in kB      51.82151    49.11978    48.94230     0.00000     0.00000     0.32785
  external pressure =       49.96 kB  Pullay stress =        0.00 kB

S3 at 5 GPa, as DFT relaxed it:
P1; a 5.376, b 7.908, c 15.833, α 89.5, β 89.2, γ 89.1
Ba 0.643 0.627 0.375
Ba 0.150 0.107 0.619
Ba 0.592 0.626 0.874
Ba 0.114 0.145 0.128
Zn 0.393 0.248 0.313
Zn 0.882 0.742 0.690
Zn 0.389 0.507 0.571
Zn 0.893 0.004 0.435
Zn 0.891 0.514 0.575
Zn 0.871 0.237 0.817
Zn 0.375 0.739 0.179
Zn 0.859 0.514 0.057
Zn 0.859 0.007 0.931
Zn 0.354 0.016 0.934
Zn 0.364 0.238 0.816
Zn 0.879 0.735 0.174
Au 0.396 0.018 0.427
Au 0.884 0.228 0.322
Au 0.106 0.459 0.730
Au 0.661 0.270 0.502
Au 0.147 0.746 0.497
Au 0.155 0.379 0.446
Au 0.663 0.836 0.551
Au 0.614 0.982 0.244
Au 0.380 0.731 0.684
Au 0.621 0.357 0.690
Au 0.112 0.874 0.301
Au 0.361 0.512 0.066
Au 0.627 0.985 0.765
Au 0.651 0.424 0.199
Au 0.618 0.266 0.979
Au 0.100 0.792 0.019
Au 0.109 0.347 0.942
Au 0.604 0.889 0.058
Au 0.143 0.503 0.255
Au 0.121 0.912 0.805
Ba has 20 neighbours at 3.23–3.85 Å; Zn has 9 to 11 neighbours at 2.51–3.62 Å; Au has 9 to 12 neighbours at 2.51–3.85 Å.

VASP's OSZICAR for S3 at 5 GPa, and the stress from its OUTCAR, to which the script adds a correction for the finite basis (the Pulay stress):
       N       E                     dE             d eps       ncg     rms          rms(c)
DAV:   1    -0.121486594794E+04   -0.12149E+04   -0.13756E+01 21472   0.701E+01    0.160E+01
DAV:   2    -0.121439479575E+04    0.47115E+00   -0.80759E+00 28192   0.486E+01    0.125E+01
DAV:   3    -0.121446234180E+04   -0.67546E-01   -0.12214E+00 30888   0.204E+01    0.639E+00
DAV:   4    -0.121451124299E+04   -0.48901E-01   -0.74821E-01 28976   0.240E+01    0.177E+00
DAV:   5    -0.121444792776E+04    0.63315E-01   -0.30866E-01 29840   0.142E+01    0.631E-01
DAV:   6    -0.121446377637E+04   -0.15849E-01   -0.18141E-01 30840   0.359E+00    0.963E-01
DAV:   7    -0.121446580771E+04   -0.20313E-02   -0.17658E-02 29712   0.110E+00    0.105E+00
DAV:   8    -0.121446619103E+04   -0.38332E-03   -0.38228E-03 27240   0.119E+00    0.983E-01
DAV:   9    -0.121446617351E+04    0.17520E-04   -0.24725E-03 31840   0.734E-01    0.902E-01
DAV:  10    -0.121446649081E+04   -0.31730E-03   -0.47694E-03 30792   0.130E+00    0.123E+00
DAV:  11    -0.121446600685E+04    0.48395E-03   -0.14475E-03 31392   0.673E-01    0.944E-01
DAV:  12    -0.121446589383E+04    0.11303E-03   -0.55064E-04 29360   0.239E-01    0.858E-01
DAV:  13    -0.121446592827E+04   -0.34441E-04   -0.60358E-05 14152   0.588E-02    0.854E-01
DAV:  14    -0.121446590401E+04    0.24263E-04   -0.42441E-06 11424   0.333E-02    0.851E-01
DAV:  15    -0.121446587492E+04    0.29086E-04   -0.37914E-06 11032   0.474E-02    0.828E-01
DAV:  16    -0.121446544950E+04    0.42542E-03   -0.59542E-04 27584   0.654E-01    0.457E-01
DAV:  17    -0.121446538646E+04    0.63039E-04   -0.49211E-04 28216   0.473E-01    0.254E-01
DAV:  18    -0.121446539249E+04   -0.60273E-05   -0.19796E-04 15632   0.710E-02    0.222E-01
DAV:  19    -0.121446537398E+04    0.18502E-04   -0.62615E-06 10584   0.395E-02    0.221E-01
DAV:  20    -0.121446527345E+04    0.10053E-03   -0.14499E-05 11776   0.132E-01    0.183E-01
DAV:  21    -0.121446508035E+04    0.19309E-03   -0.24749E-04 22768   0.382E-01    0.167E-01
DAV:  22    -0.121446507339E+04    0.69676E-05   -0.65187E-05 15632   0.502E-02
   1 F= -.12144651E+04 E0= -.12144343E+04  d E =-.615809E-01
  in kB      48.96299    49.10473    49.35627     0.26328     0.00842    -0.00594
  external pressure =       49.14 kB  Pullay stress =        0.00 kB

S7 at 5 GPa, as DFT relaxed it:
P21; a 5.379, b 7.884, c 7.929, α 90.0, β 92.4, γ 90.0
Ba 2a 0.745 0.510 0.240
Zn 2a 0.003 0.599 0.639
Zn 2a 0.007 0.876 0.129
Zn 2a 0.498 0.606 0.626
Au 2a 0.498 0.377 0.855
Au 2a 0.745 0.863 0.516
Au 2a 0.229 0.645 0.959
Au 2a 0.225 0.778 0.411
Au 2a 0.744 0.747 0.872
Ba has 20 neighbours at 3.25–3.80 Å; Zn has 9 to 11 neighbours at 2.55–3.63 Å; Au has 9 to 11 neighbours at 2.56–3.80 Å.

VASP's OSZICAR for S7 at 5 GPa, and the stress from its OUTCAR, to which the script adds a correction for the finite basis (the Pulay stress):
       N       E                     dE             d eps       ncg     rms          rms(c)
DAV:   1    -0.607964568005E+03   -0.60796E+03   -0.10860E+01 22688   0.157E+01    0.594E+00
DAV:   2    -0.607187647480E+03    0.77692E+00   -0.25577E+00 22508   0.246E+01    0.741E+00
DAV:   3    -0.607197762526E+03   -0.10115E-01   -0.47107E-01 25416   0.823E+00    0.592E+00
DAV:   4    -0.607219156164E+03   -0.21394E-01   -0.18336E-01 20552   0.123E+01    0.135E+00
DAV:   5    -0.607190267710E+03    0.28888E-01   -0.82422E-02 21376   0.105E+01    0.380E-01
DAV:   6    -0.607190963205E+03   -0.69550E-03   -0.35022E-02 23752   0.190E+00    0.210E-01
DAV:   7    -0.607191187806E+03   -0.22460E-03   -0.25646E-03 25104   0.654E-01    0.172E-01
DAV:   8    -0.607191138001E+03    0.49806E-04   -0.33692E-04 23088   0.252E-01    0.136E-01
DAV:   9    -0.607191042612E+03    0.95389E-04   -0.71565E-04 21208   0.446E-01    0.494E-02
DAV:  10    -0.607191041256E+03    0.13562E-05   -0.11588E-04 21472   0.322E-01    0.312E-02
DAV:  11    -0.607191042942E+03   -0.16862E-05   -0.20295E-05 12240   0.683E-02
   1 F= -.60719104E+03 E0= -.60717945E+03  d E =-.231880E-01
  in kB      50.80241    49.62869    50.77955     0.00000     0.00000     2.33442
  external pressure =       50.40 kB  Pullay stress =        0.00 kB

S248 at 5 GPa, as DFT relaxed it:
P1; a 5.439, b 7.279, c 8.954, α 80.4, β 81.8, γ 86.9
Ba 0.502 0.393 0.015
Ba 0.093 0.984 0.519
Zn 0.640 0.676 0.398
Zn 0.043 0.049 0.109
Zn 0.759 0.915 0.905
Zn 0.260 0.893 0.891
Zn 0.325 0.472 0.641
Zn 0.568 0.318 0.431
Au 0.647 0.028 0.317
Au 0.212 0.548 0.366
Au 0.839 0.456 0.608
Au 0.932 0.704 0.137
Au 0.956 0.332 0.227
Au 0.545 0.142 0.710
Au 0.032 0.219 0.835
Au 0.430 0.832 0.145
Au 0.027 0.618 0.835
Au 0.562 0.762 0.688
Ba has 15 or 17 neighbours at 3.20–3.88 Å; Zn has 8 to 11 neighbours at 2.46–3.91 Å; Au has 8 to 12 neighbours at 2.46–4.16 Å.

VASP's OSZICAR for S248 at 5 GPa, and the stress from its OUTCAR, to which the script adds a correction for the finite basis (the Pulay stress):
       N       E                     dE             d eps       ncg     rms          rms(c)
DAV:   1    -0.608162599843E+03   -0.60816E+03   -0.10304E+01 31584   0.684E+01    0.522E+00
DAV:   2    -0.607218500328E+03    0.94410E+00   -0.35118E+00 29072   0.741E+01    0.625E+00
DAV:   3    -0.607346520929E+03   -0.12802E+00   -0.19365E+00 38768   0.145E+01    0.822E+00
DAV:   4    -0.607377595500E+03   -0.31075E-01   -0.15638E-01 34920   0.329E+00    0.919E+00
DAV:   5    -0.607378596391E+03   -0.10009E-02   -0.56718E-01 31360   0.212E+01    0.183E+00
DAV:   6    -0.607343578959E+03    0.35017E-01   -0.16560E-01 32656   0.145E+01    0.309E+00
DAV:   7    -0.607335776663E+03    0.78023E-02   -0.33950E-02 37264   0.277E+00    0.211E+00
DAV:   8    -0.607333088350E+03    0.26883E-02   -0.10542E-02 34264   0.115E+00    0.123E+00
DAV:   9    -0.607332002027E+03    0.10863E-02   -0.27637E-03 36000   0.115E+00    0.722E-01
DAV:  10    -0.607331431352E+03    0.57067E-03   -0.30168E-03 32944   0.132E+00    0.236E-01
DAV:  11    -0.607331522749E+03   -0.91398E-04   -0.11950E-03 39456   0.413E-01    0.670E-02
DAV:  12    -0.607331511446E+03    0.11303E-04   -0.79559E-05 21408   0.150E-01    0.525E-02
DAV:  13    -0.607331485384E+03    0.26063E-04   -0.10376E-04 22576   0.259E-01    0.282E-02
DAV:  14    -0.607331484726E+03    0.65799E-06   -0.26705E-05 15632   0.122E-01
   1 F= -.60733148E+03 E0= -.60731906E+03  d E =-.248522E-01
  in kB      47.89490    49.20061    53.07872     0.62291     0.66753     0.44047
  external pressure =       50.06 kB  Pullay stress =        0.00 kB

ZnAu at 5 GPa, as DFT relaxed it:
I41/amd (origin choice 1); a 3.784, b 3.784, c 8.343, α 90.0, β 90.0, γ 90.0
Zn 4a 0.500 0.000 0.750
Au 4b 0.500 0.500 0.000
Zn has 12 neighbours at 2.68–2.82 Å; Au has 12 neighbours at 2.68–2.82 Å.

VASP's OSZICAR for ZnAu at 5 GPa, and the stress from its OUTCAR, to which the script adds a correction for the finite basis (the Pulay stress):
       N       E                     dE             d eps       ncg     rms          rms(c)
DAV:   1    -0.116781010136E+03   -0.11678E+03   -0.17191E+00 30440   0.398E+01    0.513E+00
DAV:   2    -0.116683602143E+03    0.97408E-01   -0.51143E-01 27632   0.311E+01    0.337E+00
DAV:   3    -0.116687375830E+03   -0.37737E-02   -0.48664E-02 32488   0.920E+00    0.178E+00
DAV:   4    -0.116687187216E+03    0.18861E-03   -0.13741E-02 31760   0.408E+00    0.910E-02
DAV:   5    -0.116687114505E+03    0.72712E-04   -0.11383E-03 32040   0.905E-01    0.485E-02
DAV:   6    -0.116687101386E+03    0.13119E-04   -0.73921E-05 29760   0.137E-01    0.298E-02
DAV:   7    -0.116687074545E+03    0.26841E-04   -0.50375E-06 22000   0.433E-02    0.305E-03
DAV:   8    -0.116687073490E+03    0.10548E-05   -0.21304E-06 15312   0.434E-02
   1 F= -.11668707E+03 E0= -.11668513E+03  d E =-.389388E-02
  in kB      45.38851    45.38851    60.94870     0.00000     0.00000    -0.00000
  external pressure =       50.58 kB  Pullay stress =        0.00 kB

Ba2Zn3Au6 at 5 GPa, as DFT relaxed it:
R-3c; a 8.506, b 8.506, c 21.227, α 90.0, β 90.0, γ 120.0
Ba 12c 0.333 0.667 0.258
Zn 18e 0.152 0.486 0.417
Au 36f 0.976 0.294 0.319
Ba has 13 neighbours at 3.23–3.88 Å; Zn has 12 neighbours at 2.60–3.70 Å; Au has 10 neighbours at 2.60–3.60 Å.

VASP's OSZICAR for Ba2Zn3Au6 at 5 GPa, and the stress from its OUTCAR, to which the script adds a correction for the finite basis (the Pulay stress):
       N       E                     dE             d eps       ncg     rms          rms(c)
DAV:   1    -0.766496743034E+03   -0.76650E+03   -0.12152E+01 53968   0.215E+01    0.562E+00
DAV:   2    -0.765712067341E+03    0.78468E+00   -0.29506E+00 54152   0.238E+01    0.918E+00
DAV:   3    -0.765735181761E+03   -0.23114E-01   -0.44398E-01 55544   0.436E+00    0.790E+00
DAV:   4    -0.765754879482E+03   -0.19698E-01   -0.16028E-01 53504   0.421E+00    0.180E+00
DAV:   5    -0.765714416022E+03    0.40463E-01   -0.85948E-02 53064   0.222E+00    0.675E-01
DAV:   6    -0.765714021308E+03    0.39471E-03   -0.16931E-02 56600   0.834E-01    0.255E-01
DAV:   7    -0.765713754285E+03    0.26702E-03   -0.37091E-03 49272   0.424E-01    0.162E-01
DAV:   8    -0.765713996735E+03   -0.24245E-03   -0.80969E-04 53656   0.321E-01    0.110E-01
DAV:   9    -0.765713990627E+03    0.61079E-05   -0.28094E-04 47784   0.202E-01    0.391E-02
DAV:  10    -0.765713997240E+03   -0.66126E-05   -0.24010E-05 27064   0.400E-02    0.339E-02
DAV:  11    -0.765714005574E+03   -0.83344E-05   -0.10109E-05 20688   0.438E-02    0.125E-02
DAV:  12    -0.765714006488E+03   -0.91377E-06   -0.77628E-06 21592   0.427E-02
   1 F= -.76571401E+03 E0= -.76569635E+03  d E =-.353081E-01
  in kB      47.62598    47.62598    48.64059    -0.00000     0.00000     0.00000
  external pressure =       47.96 kB  Pullay stress =        0.00 kB

BaZn2Au5 at 5 GPa, as DFT relaxed it:
Pnma; a 8.884, b 7.061, c 9.828, α 90.0, β 90.0, γ 90.0
Ba 4c 0.744 0.750 0.378
Zn 4c 0.943 0.750 0.880
Zn 4c 0.652 0.750 0.015
Au 8d 0.892 0.944 0.103
Au 8d 0.947 0.959 0.638
Au 4c 0.700 0.750 0.755
Ba has 18 neighbours at 3.30–3.77 Å; Zn has 9 or 11 neighbours at 2.49–3.89 Å; Au has 10 or 12 neighbours at 2.49–3.77 Å.

VASP's OSZICAR for BaZn2Au5 at 5 GPa, and the stress from its OUTCAR, to which the script adds a correction for the finite basis (the Pulay stress):
       N       E                     dE             d eps       ncg     rms          rms(c)
DAV:   1    -0.118145885901E+04   -0.11815E+04   -0.15819E+01 27528   0.148E+01    0.109E+01
DAV:   2    -0.118068635366E+04    0.77251E+00   -0.26411E+00 26240   0.174E+01    0.112E+01
DAV:   3    -0.118068421521E+04    0.21385E-02   -0.48227E-01 30000   0.621E+00    0.843E+00
DAV:   4    -0.118069248269E+04   -0.82675E-02   -0.19098E-01 24440   0.901E+00    0.107E+00
DAV:   5    -0.118067265307E+04    0.19830E-01   -0.95771E-02 25104   0.732E+00    0.292E-01
DAV:   6    -0.118067483877E+04   -0.21857E-02   -0.27845E-02 29816   0.107E+00    0.183E-01
DAV:   7    -0.118067506838E+04   -0.22960E-03   -0.30179E-03 25912   0.417E-01    0.165E-01
DAV:   8    -0.118067504781E+04    0.20566E-04   -0.38732E-04 21896   0.397E-01    0.136E-01
DAV:   9    -0.118067506792E+04   -0.20111E-04   -0.55610E-04 24712   0.394E-01    0.606E-02
DAV:  10    -0.118067503829E+04    0.29637E-04   -0.35081E-04 22272   0.312E-01    0.432E-02
DAV:  11    -0.118067503497E+04    0.33131E-05   -0.34711E-05 12552   0.584E-02
   1 F= -.11806750E+04 E0= -.11806559E+04  d E =-.382909E-01
  in kB      44.46092    48.76924    45.40384     0.00000     0.00000     0.00000
  external pressure =       46.21 kB  Pullay stress =        0.00 kB
